# Local structure and the atoms' vibrations: Fe5Pd4O2F14, polymorph S7

The nominal charges in Fe5Pd4O2F14 are Fe +2, Pd +2, O -2 and F -1.

Local structure and the atoms' vibrations of polymorph S7: near contacts, from the learned potential's harmonic phonons
| Pair | Contacts in the primitive cell | Mean length (Å) | Static variance (Å²) | Thermal σ² at 20 K (Å²) | At 300 K | Range of lengths (Å) | Range of σ² at 300 K |
| --- | --- | --- | --- | --- | --- | --- | --- |
| Fe–O | 4 | 1.896 | 0.0000 | 0.0024 | 0.0032 | 1.894 to 1.899 | 0.0032 to 0.0032 |
| Pd–O | 12 | 2.009 | 0.0002 | 0.0024 | 0.0032 | 1.987 to 2.035 | 0.0029 to 0.0035 |
| Fe–F | 52 | 1.929 | 0.0007 | 0.0027 | 0.0037 | 1.874 to 1.987 | 0.0029 to 0.0051 |
| Pd–F | 4 | 1.992 | 0.0000 | 0.0023 | 0.0031 | 1.985 to 2.002 | 0.0030 to 0.0033 |

The atoms' vibrations in S7, where β is the reduced partition function ratio for a nominal isotope one unit heavier than the element's mean mass
| Element | Kinetic energy at 300 K (meV) | Mean force constant (N/m) | 1000 ln β per mass unit at 300 K | At 600 K |
| --- | --- | --- | --- | --- |
| O | 56.42 | 249 | 40.15 | 10.86 |
| F | 46.42 | 125 | 14.79 | 3.92 |
| Fe | 45.29 | 306 | 4.43 | 1.16 |
| Pd | 41.62 | 250 | 1.02 | 0.26 |

Limits and warnings
The motion is harmonic, so the peaks are symmetric. These values have no error bar of their own.
The potential has no spins, so magnetic order, its heat capacity and its coupling to the lattice are left out.
No separate long-range electric term is added to the phonons, so the splitting of longitudinal from transverse optical modes is missing at Γ and rough near it.

Wall time and hardware
The phonons, the pair distributions and the neutron spectra together, in the learned potential, for S7 (50 atoms in the cell): 96 s on one H100 and 20 CPU cores, both shared with up to five other calculations.


Relaxed in the learned potential, S7 has the same structure as S8, with no atom over 0.01 Å from its counterpart. So these values
  are that one structure's, and can't tell those polymorphs apart.